# Searches of neighbouring compositions: Na4Li4In5Cu5P6

DFT here is VASP in r²SCAN+rVV10. “The potential” is a learned interatomic potential.

NaLiInCuP2, as DFT relaxed it:
R3m; a 4.069, b 4.069, c 23.138, α 90.0, β 90.0, γ 120.0
Na 3a 0.333 0.667 0.018
Li 3a 0.000 0.000 0.218
In 3a 0.667 0.333 0.144
Cu 3a 0.333 0.667 0.261
P 3a 0.667 0.333 0.259
P 3a 0.000 0.000 0.101
Na has 6 P at 3.04–3.17 Å; Li has 4 P at 2.53–2.71 Å; In has 4 P at 2.55–2.66 Å; Cu has 3 P at 2.35 Å.

The relaxation of NaLiInCuP2 on the coarser k-mesh, printed by the script:
step  energy/eV  volume/Å³  force/(eV/Å)  pressure/GPa  cycles
   1  -60.78528    111.214         0.104        -0.235      12
   2    -60.782    109.002        0.0982         0.749      13
   3  -60.78843    110.614        0.0076          0.08      11

VASP's OSZICAR for NaLiInCuP2, on the final 7×7×3 k-mesh:
       N       E                     dE             d eps       ncg     rms          rms(c)
DAV:   1    -0.608134865176E+02   -0.60813E+02   -0.12270E+00  5056   0.143E+01    0.214E+00
DAV:   2    -0.608230127423E+02   -0.95262E-02   -0.13909E-01  6120   0.679E+00    0.195E+00
DAV:   3    -0.608243335220E+02   -0.13208E-02   -0.16463E-02  5024   0.217E+00    0.120E+00
DAV:   4    -0.608256587387E+02   -0.13252E-02   -0.12087E-02  5248   0.296E+00    0.287E-01
DAV:   5    -0.608247847298E+02    0.87401E-03   -0.44675E-03  5400   0.169E+00    0.112E-01
DAV:   6    -0.608247677491E+02    0.16981E-04   -0.63819E-04  6056   0.265E-01    0.602E-02
DAV:   7    -0.608247402783E+02    0.27471E-04   -0.48240E-05  4712   0.999E-02    0.353E-02
DAV:   8    -0.608246951868E+02    0.45092E-04   -0.95281E-06  4316   0.564E-02    0.176E-02
DAV:   9    -0.608247080786E+02   -0.12892E-04   -0.30308E-06  2640   0.394E-02    0.366E-03
DAV:  10    -0.608247042195E+02    0.38591E-05   -0.71712E-07  2192   0.243E-02    0.203E-03
DAV:  11    -0.608247037366E+02    0.48289E-06   -0.31809E-07  2108   0.192E-02
   1 F= -.60824704E+02 E0= -.60824704E+02  d E =-.122724E-15

NaLi2InP2, as DFT relaxed it:
P63mc; a 4.223, b 4.223, c 14.373, α 90.0, β 90.0, γ 120.0
Na 2b 0.667 0.333 0.727
Li 2b 0.667 0.333 0.115
Li 2b 0.333 0.667 0.025
In 2a 0.000 0.000 0.407
P 2b 0.667 0.333 0.338
P 2a 0.000 0.000 0.585
Na has 6 P at 2.91–3.18 Å; Li has 3 or 4 P at 2.48–2.69 Å; In has 4 P at 2.56–2.63 Å.

The relaxation of NaLi2InP2 on the coarser k-mesh, printed by the script:
step   energy/eV  volume/Å³  force/(eV/Å)  pressure/GPa  cycles
   1  -110.62203    222.361        0.0597         0.428      10
   2  -110.61493    217.932        0.0531         1.126      11
   3  -110.63188    222.302        0.0278        -0.089      12
   4  -110.63249    221.954         0.006         0.066      10

VASP's OSZICAR for NaLi2InP2, on the final 6×6×2 k-mesh:
       N       E                     dE             d eps       ncg     rms          rms(c)
DAV:   1    -0.110662783134E+03   -0.11066E+03   -0.24274E+00  2560   0.118E+01    0.401E+00
DAV:   2    -0.110655902245E+03    0.68809E-02   -0.24135E-01  2952   0.535E+00    0.238E+00
DAV:   3    -0.110658164329E+03   -0.22621E-02   -0.83988E-02  2976   0.215E+00    0.996E-01
DAV:   4    -0.110658418125E+03   -0.25380E-03   -0.78192E-03  3120   0.986E-01    0.237E-01
DAV:   5    -0.110658383709E+03    0.34416E-04   -0.14209E-03  2872   0.246E-01    0.785E-02
DAV:   6    -0.110658299356E+03    0.84353E-04   -0.12178E-04  2824   0.123E-01    0.237E-02
DAV:   7    -0.110658281433E+03    0.17923E-04   -0.22620E-05  2112   0.286E-02    0.117E-02
DAV:   8    -0.110658263800E+03    0.17633E-04   -0.10536E-06  1264   0.210E-02    0.108E-02
DAV:   9    -0.110658267860E+03   -0.40599E-05   -0.57519E-07  1224   0.207E-02    0.167E-03
DAV:  10    -0.110658267301E+03    0.55890E-06   -0.43186E-07  1192   0.172E-02
   1 F= -.11065827E+03 E0= -.11065827E+03  d E =-.583460E-24

LiInCu2, as DFT relaxed it:
Fm-3m; a 6.114, b 6.114, c 6.114, α 90.0, β 90.0, γ 90.0
Li 4b 0.500 0.000 0.000
In 4a 0.000 0.000 0.000
Cu 8c 0.250 0.250 0.750
Li has 14 neighbours at 2.65–3.06 Å; In has 14 neighbours at 2.65–3.06 Å; Cu has 14 neighbours at 2.65–3.06 Å.

The relaxation of LiInCu2 on the coarser k-mesh, printed by the script:
step  energy/eV  volume/Å³  force/(eV/Å)  pressure/GPa  cycles
   1  -47.75312     57.935             0         -1.13       8
   2  -47.75566     57.147             0         0.074      11

VASP's OSZICAR for LiInCu2, on the final 9×9×9 k-mesh:
       N       E                     dE             d eps       ncg     rms          rms(c)
DAV:   1    -0.478984672444E+02   -0.47898E+02   -0.12758E+00  3424   0.166E+01    0.414E+00
DAV:   2    -0.478741966862E+02    0.24271E-01   -0.10693E+00  3328   0.200E+01    0.304E+00
DAV:   3    -0.478008926069E+02    0.73304E-01   -0.23147E-01  3368   0.112E+01    0.958E-01
DAV:   4    -0.478032375193E+02   -0.23449E-02   -0.12245E-02  3808   0.187E+00    0.396E-01
DAV:   5    -0.478036076867E+02   -0.37017E-03   -0.20612E-03  3648   0.752E-01    0.105E-01
DAV:   6    -0.478036503288E+02   -0.42642E-04   -0.12366E-04  3904   0.163E-01    0.339E-02
DAV:   7    -0.478036224581E+02    0.27871E-04   -0.20240E-05  3384   0.665E-02    0.124E-02
DAV:   8    -0.478036230281E+02   -0.57000E-06   -0.32615E-06  2576   0.249E-02
   1 F= -.47803623E+02 E0= -.47801421E+02  d E =-.440369E-02

Li2InCuP2, as DFT relaxed it:
I-42d; a 5.820, b 5.820, c 11.602, α 90.0, β 90.0, γ 90.0
Li 8c 0.000 0.000 0.248
In 4b 0.500 0.000 0.250
Cu 4a 0.000 0.000 0.000
P 8d 0.770 0.750 0.125
Li has 4 P at 2.44–2.60 Å; In has 4 P at 2.59 Å; Cu has 4 P at 2.45 Å.

The relaxation of Li2InCuP2 on the coarser k-mesh, printed by the script:
step   energy/eV  volume/Å³  force/(eV/Å)  pressure/GPa  cycles
   1  -123.15976    197.323        0.2546        -0.055      11
   2  -123.14922    193.402        0.2571         1.393      17
   3  -123.17676    196.492        0.0044        -0.043      24

VASP's OSZICAR for Li2InCuP2, on the final 5×5×4 k-mesh:
       N       E                     dE             d eps       ncg     rms          rms(c)
DAV:   1    -0.123220729272E+03   -0.12322E+03   -0.21148E+00  7648   0.238E+01    0.339E+00
DAV:   2    -0.123232153861E+03   -0.11425E-01   -0.52580E-01  7504   0.167E+01    0.349E+00
DAV:   3    -0.123194537896E+03    0.37616E-01   -0.13780E-01  6256   0.648E+00    0.187E+00
DAV:   4    -0.123203630782E+03   -0.90929E-02   -0.47524E-02  7632   0.243E+00    0.788E-01
DAV:   5    -0.123203450612E+03    0.18017E-03   -0.16612E-02  7168   0.235E+00    0.313E-01
DAV:   6    -0.123202495843E+03    0.95477E-03   -0.32531E-03  7328   0.110E+00    0.990E-02
DAV:   7    -0.123202421649E+03    0.74194E-04   -0.50995E-04  7544   0.277E-01    0.397E-02
DAV:   8    -0.123202449471E+03   -0.27822E-04   -0.24288E-05  5888   0.521E-02    0.171E-02
DAV:   9    -0.123202442215E+03    0.72564E-05   -0.17544E-06  3184   0.298E-02    0.853E-03
DAV:  10    -0.123202435418E+03    0.67965E-05   -0.10317E-06  3112   0.376E-02    0.100E-02
DAV:  11    -0.123202432000E+03    0.34180E-05   -0.58237E-07  3024   0.210E-02
   1 F= -.12320243E+03 E0= -.12320243E+03  d E =-.166223E-33

Li5In4, as DFT relaxed it:
P-3m1; a 4.731, b 4.731, c 8.826, α 90.0, β 90.0, γ 120.0
Li 2d 0.667 0.333 0.379
Li 1b 0.000 0.000 0.500
Li 2d 0.667 0.333 0.048
In 2c 0.000 0.000 0.833
In 2d 0.667 0.333 0.707
Li has 11 or 14 neighbours at 2.83–3.49 Å; In has 11 or 14 neighbours at 2.83–3.33 Å.

The relaxation of Li5In4 on the coarser k-mesh, printed by the script:
step   energy/eV  volume/Å³  force/(eV/Å)  pressure/GPa  cycles
   1    -112.559     172.76        0.0457        -0.453      11
   2  -112.55875    169.328        0.0402         0.313      18
   3  -112.56124    171.083        0.0175        -0.118      19

VASP's OSZICAR for Li5In4, on the final 8×8×4 k-mesh:
       N       E                     dE             d eps       ncg     rms          rms(c)
DAV:   1    -0.112559973886E+03   -0.11256E+03   -0.25393E+00  6176   0.270E+01    0.331E+00
DAV:   2    -0.112578319871E+03   -0.18346E-01   -0.21104E-01  6720   0.131E+01    0.211E+00
DAV:   3    -0.112591197719E+03   -0.12878E-01   -0.35571E-02  6720   0.491E+00    0.893E-01
DAV:   4    -0.112596149299E+03   -0.49516E-02   -0.77135E-03  6720   0.189E+00    0.136E-01
DAV:   5    -0.112596079218E+03    0.70081E-04   -0.92699E-04  6664   0.694E-01    0.854E-02
DAV:   6    -0.112596310255E+03   -0.23104E-03   -0.29359E-04  6608   0.256E-01    0.358E-02
DAV:   7    -0.112596196777E+03    0.11348E-03   -0.23102E-05  4760   0.944E-02    0.136E-02
DAV:   8    -0.112596214396E+03   -0.17618E-04   -0.46532E-06  3472   0.840E-02    0.484E-03
DAV:   9    -0.112596225336E+03   -0.10940E-04   -0.19416E-06  3024   0.725E-02    0.160E-03
DAV:  10    -0.112596225132E+03    0.20435E-06   -0.14192E-06  2752   0.567E-02
   1 F= -.11259623E+03 E0= -.11259282E+03  d E =-.680608E-02

Cu, as DFT relaxed it:
Fm-3m; a 3.561, b 3.561, c 3.561, α 90.0, β 90.0, γ 90.0
Cu 4a 0.000 0.000 0.000
Cu has 12 neighbours at 2.52 Å.

The relaxation of Cu on the coarser k-mesh, printed by the script:
step  energy/eV  volume/Å³  force/(eV/Å)  pressure/GPa  cycles
   1  -10.55191     11.454             0        -2.731       8
   2  -10.55364     11.261             0        -0.175      11
   3  -10.54622     11.261             0         0.395       8
   4  -10.54627     11.286             0        -0.132      12

VASP's OSZICAR for Cu, on the final 16×16×16 k-mesh:
       N       E                     dE             d eps       ncg     rms          rms(c)
DAV:   1    -0.106254154828E+02   -0.10625E+02   -0.66552E-01  6004   0.853E+00    0.321E+00
DAV:   2    -0.105714252997E+02    0.53990E-01   -0.10028E+00  7188   0.109E+01    0.164E+00
DAV:   3    -0.105464818891E+02    0.24943E-01   -0.16833E-01  7212   0.416E+00    0.105E-01
DAV:   4    -0.105470210591E+02   -0.53917E-03   -0.15921E-03  7096   0.243E-01    0.528E-02
DAV:   5    -0.105470347715E+02   -0.13712E-04   -0.20643E-05  6572   0.570E-02    0.272E-02
DAV:   6    -0.105470245210E+02    0.10250E-04   -0.45986E-05  7136   0.574E-02    0.409E-03
DAV:   7    -0.105470248408E+02   -0.31983E-06   -0.86348E-07  6920   0.887E-03    0.235E-03
DAV:   8    -0.105470249001E+02   -0.59231E-07   -0.22248E-08  4140   0.131E-03
   1 F= -.10547025E+02 E0= -.10546271E+02  d E =-.150812E-02

Li3P, as DFT relaxed it:
P63/mmc; a 4.224, b 4.224, c 7.539, α 90.0, β 90.0, γ 120.0
Li 2b 0.000 0.000 0.250
Li 4f 0.333 0.667 0.584
P 2c 0.333 0.667 0.250
Li has 3 or 4 P at 2.44–2.74 Å.

The relaxation of Li3P on the coarser k-mesh, printed by the script:
step  energy/eV  volume/Å³  force/(eV/Å)  pressure/GPa  cycles
   1  -48.43388    117.716        0.0267        -0.614      11
   2  -48.43465    115.377        0.0185         0.271      11
   3  -48.43796    116.468        0.0068          -0.1      11

VASP's OSZICAR for Li3P, on the final 6×6×3 k-mesh:
       N       E                     dE             d eps       ncg     rms          rms(c)
DAV:   1    -0.485203871030E+02   -0.48520E+02   -0.19280E+00   872   0.843E+00    0.432E+00
DAV:   2    -0.484500704032E+02    0.70317E-01   -0.14428E-01   976   0.201E+00    0.204E+00
DAV:   3    -0.484419641905E+02    0.81062E-02   -0.85993E-02   880   0.916E-01    0.575E-01
DAV:   4    -0.484417648862E+02    0.19930E-03   -0.78084E-03   968   0.533E-01    0.256E-01
DAV:   5    -0.484421534902E+02   -0.38860E-03   -0.52454E-04   900   0.128E-01    0.265E-02
DAV:   6    -0.484421615324E+02   -0.80422E-05   -0.85517E-05  1024   0.451E-02    0.195E-02
DAV:   7    -0.484421479610E+02    0.13571E-04   -0.45141E-06   788   0.168E-02    0.838E-03
DAV:   8    -0.484421330155E+02    0.14946E-04   -0.45321E-07   520   0.505E-03    0.548E-03
DAV:   9    -0.484421324192E+02    0.59633E-06   -0.99150E-08   536   0.298E-03
   1 F= -.48442132E+02 E0= -.48442132E+02  d E =-.515952E-40

Na3InP2, as DFT relaxed it:
P21/c; a 9.365, b 7.272, c 15.191, α 90.0, β 92.7, γ 90.0
Na 4e 0.626 0.654 0.204
Na 4e 0.939 0.989 0.604
Na 4e 0.314 0.468 0.150
Na 4e 0.117 0.345 0.546
Na 4e 0.566 0.478 0.394
Na 4e 0.179 0.506 0.363
In 4e 0.626 0.141 0.542
In 4e 0.864 0.153 0.791
P 4e 0.627 0.720 0.023
P 4e 0.093 0.209 0.226
P 4e 0.847 0.264 0.459
P 4e 0.624 0.260 0.207
Na has 4 or 5 P at 2.78–3.47 Å; In has 4 P at 2.59–2.68 Å.

The relaxation of Na3InP2 on the coarser k-mesh, printed by the script:
step   energy/eV  volume/Å³  force/(eV/Å)  pressure/GPa  cycles
   1  -424.30291   1051.738        0.0654        -0.616      19
   2   -424.3405    1030.84        0.0633         0.165      12
   3  -424.35054   1033.423        0.0184         0.066      18

VASP's OSZICAR for Na3InP2, on the final 3×3×2 k-mesh:
       N       E                     dE             d eps       ncg     rms          rms(c)
DAV:   1    -0.424445112690E+03   -0.42445E+03   -0.11038E+01  6088   0.112E+01    0.514E+00
DAV:   2    -0.424444127172E+03    0.98552E-03   -0.10481E+00  6944   0.789E+00    0.408E+00
DAV:   3    -0.424440225604E+03    0.39016E-02   -0.44491E-01  6728   0.383E+00    0.126E+00
DAV:   4    -0.424436342189E+03    0.38834E-02   -0.59396E-02  7048   0.167E+00    0.587E-01
DAV:   5    -0.424435320892E+03    0.10213E-02   -0.11284E-02  7280   0.649E-01    0.144E-01
DAV:   6    -0.424436303152E+03   -0.98226E-03   -0.16125E-03  6488   0.311E-01    0.170E-01
DAV:   7    -0.424436172950E+03    0.13020E-03   -0.28512E-04  4440   0.103E-01    0.686E-02
DAV:   8    -0.424436072117E+03    0.10083E-03   -0.21352E-04  4896   0.987E-02    0.151E-02
DAV:   9    -0.424436142911E+03   -0.70794E-04   -0.13752E-05  3032   0.618E-02    0.392E-03
DAV:  10    -0.424436126168E+03    0.16743E-04   -0.89488E-06  2912   0.586E-02    0.350E-03
DAV:  11    -0.424436126330E+03   -0.16247E-06   -0.67169E-06  2816   0.420E-02
   1 F= -.42443613E+03 E0= -.42443613E+03  d E =-.194062E-13

The lowest states of the two searches for NaLiInCuP2, in the potential:
group  atoms  Å³/atom  meV/atom
R3m        6    18.54       0.0
R3m        6    18.54       0.0
R3m       18    18.57       1.9
R3m       18    18.59       3.7
P3m1      12    18.62       5.4
R3m        6    18.70       9.9
R3m        6    18.70       9.9
Amm2       6    18.57      10.6
Amm2       6    18.57      10.6
R3m       12    18.48      20.3
P1        24    18.62      29.5
Cm        18    18.66      34.3

The lowest of them:
R3m; a 4.089, b 4.089, c 23.047, α 90.0, β 90.0, γ 120.0
Na 3a 0.667 0.333 0.982
Li 3a 0.000 0.000 0.782
In 3a 0.333 0.667 0.856
Cu 3a 0.667 0.333 0.739
P 3a 0.333 0.667 0.742
P 3a 0.000 0.000 0.899
Na has 6 P at 3.04–3.19 Å; Li has 4 P at 2.54–2.69 Å; In has 4 P at 2.55–2.64 Å; Cu has 3 P at 2.36 Å.

The lowest states of the two searches for Na2InCuP2, in the potential:
group  atoms  Å³/atom  meV/atom
P21/m     12    20.29       0.0
P21/m     12    20.28       0.0
Cmce      24    19.71       0.6
Cmce      24    19.71       0.6
Pmc21     12    21.29       0.7
Pmc21     12    21.29       0.7
Ibam      12    22.05       4.0
Ibam      12    22.05       4.0
Pmc21     12    18.90       4.5
Pmc21     12    18.90       4.5
Pm        24    20.34       4.7
Fdd2      24    19.50       6.1

The lowest of them:
P21/m; a 7.215, b 4.086, c 8.306, α 90.0, β 96.1, γ 90.0
Na 2e 0.525 0.250 0.694
Na 2e 0.972 0.250 0.848
In 2e 0.157 0.750 0.603
Cu 2e 0.608 0.750 0.007
P 2e 0.217 0.250 0.421
P 2e 0.279 0.750 0.900
Na has 5 or 6 P at 2.91–3.51 Å; In has 4 P at 2.53–2.68 Å; Cu has 3 P at 2.30–2.44 Å.

The lowest states of the two searches for Li2InCuP2, in the potential:
group  atoms  Å³/atom  meV/atom
I-42d     12    16.44       0.0
I-42d     12    16.44       0.0
P-4m2      6    16.40       2.4
P-4m2      6    16.40       2.4
R3m        6    17.11       5.1
R3m        6    17.11       5.1
R3m        6    16.12       5.4
Pm        18    16.89       6.1
P1        18    16.48       6.2
P3m1       6    16.02       7.0
R3m        6    16.60       8.7
Aem2      24    16.53      10.0

The lowest of them:
I-42d; a 5.833, b 5.833, c 11.599, α 90.0, β 90.0, γ 90.0
Li 8c 0.500 0.000 0.996
In 4b 0.500 0.500 0.000
Cu 4a 0.000 0.500 0.250
P 8d 0.250 0.236 0.875
Li has 4 P at 2.45–2.60 Å; In has 4 P at 2.57 Å; Cu has 4 P at 2.47 Å.

The lowest states of the two searches for NaLi2InP2, in the potential:
group  atoms  Å³/atom  meV/atom
P63mc     12    18.53       0.0
Pmmn      24    18.89       3.1
R3m       24    18.77       8.2
R3m       12    19.42      17.2
Cm        24    18.93      17.6
R3m       24    18.78      18.3
Pm         6    19.51      23.7
R3m        6    20.17      23.9
R3m        6    19.24      28.4
Pmmn      12    19.27      29.9
Cm        18    19.23      30.1
Pmc21     12    18.42      30.2

The lowest of them:
P63mc; a 4.202, b 4.202, c 14.541, α 90.0, β 90.0, γ 120.0
Na 2b 0.667 0.333 0.727
Li 2b 0.667 0.333 0.110
Li 2b 0.333 0.667 0.026
In 2a 0.000 0.000 0.409
P 2b 0.667 0.333 0.341
P 2a 0.000 0.000 0.585
Na has 6 P at 2.94–3.19 Å; Li has 3 or 4 P at 2.45–2.69 Å; In has 4 P at 2.56–2.62 Å.

The lowest states of the two searches for NaLiCuP, in the potential:
group  atoms  Å³/atom  meV/atom
Pbcm      16    16.95       0.0
Pbcm      16    16.95       0.0
C2/c      16    17.16       0.5
P21/m     16    17.06       1.0
P1        32    17.14       2.8
P1        32    17.11       3.2
P1        32    17.13       4.0
P1        24    17.11       4.1
Pm        32    17.06       4.3
P1        32    17.16       4.5
P21/m      8    17.13       4.6
P-1       16    17.19       5.0

The lowest of them:
Pbcm; a 8.048, b 6.690, c 5.039, α 90.0, β 90.0, γ 90.0
Na 4d 0.579 0.605 0.250
Li 4d 0.072 0.392 0.750
Cu 4c 0.774 0.250 0.500
P 4d 0.229 0.026 0.750
Na has 4 P at 2.91–3.00 Å; Li has 4 P at 2.58–2.87 Å; Cu has 2 P at 2.24 Å.

The lowest states of the two searches for Na2LiInP2, in the potential:
group  atoms  Å³/atom  meV/atom
Cmce      24    20.55       0.0
Cmce      24    20.55       0.0
P-4m2      6    20.17       2.6
P-4m2      6    20.16       2.6
C2        24    20.53       7.6
Pmc21     12    19.57       7.7
Pmc21     12    19.57       7.7
P1        24    19.77      25.1
Pm        24    20.56      26.1
P1        24    19.64      27.1
Ibam      12    20.82      27.7
Cm        24    19.88      27.7

The lowest of them:
Cmce; a 12.046, b 13.897, c 5.893, α 90.0, β 90.0, γ 90.0
Na 8e 0.250 0.182 0.750
Na 8f 0.500 0.820 0.780
Li 8d 0.118 0.000 0.500
In 8d 0.368 0.000 0.500
P 8e 0.750 0.888 0.750
P 8f 0.500 0.609 0.764
Na has 5 P at 2.86–3.20 Å; Li has 4 P at 2.59–2.67 Å; In has 4 P at 2.57–2.60 Å.

The lowest states of the two searches for Li3InP2, in the potential:
group    atoms  Å³/atom  meV/atom
I-42d       12    17.65       0.0
I-42d       12    17.66       0.0
P42/nmc     12    17.58       0.1
P42/nmc     12    17.58       0.1
C222        18    17.61       2.5
Cmce        24    17.81       3.6
P-4m2        6    17.51       7.9
P-4m2        6    17.51       7.9
P1          18    17.67       9.0
P1          24    17.67       9.3
Cm          12    17.70      10.1
Cm          12    17.69      10.1

The lowest of them:
I-42d; a 5.987, b 5.987, c 11.820, α 90.0, β 90.0, γ 90.0
Li 8c 0.500 0.500 0.754
Li 4b 0.500 0.500 0.000
In 4a 0.500 0.000 0.750
P 8d 0.750 0.753 0.875
Li has 4 P at 2.56–2.60 Å; In has 4 P at 2.57 Å.

The lowest states of the two searches for NaInCu2P2, in the potential:
group  atoms  Å³/atom  meV/atom
R3m        6    18.22       0.0
R3m        6    18.22       0.0
Cm        18    18.25       1.1
R3m       18    18.29       3.3
R3m       18    18.29       3.3
P3m1      12    18.32       4.9
Cm        18    18.14       9.3
R3m        6    18.43       9.7
R3m        6    18.43       9.7
R3m       18    18.22      12.2
P1        24    18.69      12.2
Pmn21     12    17.73      12.3

The lowest of them:
R3m; a 4.067, b 4.067, c 22.897, α 90.0, β 90.0, γ 120.0
Na 3a 0.333 0.667 0.018
In 3a 0.667 0.333 0.146
Cu 3a 0.333 0.667 0.259
Cu 3a 0.000 0.000 0.214
P 3a 0.000 0.000 0.102
P 3a 0.667 0.333 0.263
Na has 6 P at 3.04–3.10 Å; In has 4 P at 2.55–2.68 Å; Cu has 3 or 4 P at 2.35–2.60 Å.

The lowest states of the two searches for Na2Li2InCu2P3, in the potential:
group  atoms  Å³/atom  meV/atom
Cmc21     20    18.04       0.0
Pm        20    17.32       6.8
Pm        20    17.59      15.3
Cm        10    17.13      19.5
Cm        30    17.48      19.5
Cm        30    17.63      24.8
P1        40    17.77      25.4
P1        20    17.78      28.6
Cm        40    17.24      28.8
P1        40    17.19      30.1
Cm        10    17.38      30.5
Pm        20    17.40      31.3

The lowest of them:
Cmc21; a 4.106, b 26.256, c 6.693, α 90.0, β 90.0, γ 90.0
Na 4a 0.000 0.829 0.667
Na 4a 0.500 0.537 0.959
Li 4a 0.000 0.710 0.788
Li 4a 0.500 0.942 0.079
In 4a 0.500 0.635 0.663
Cu 4a 0.500 0.762 0.911
Cu 4a 0.000 0.586 0.217
P 4a 0.000 0.769 0.079
P 4a 0.000 0.615 0.888
P 4a 0.500 0.570 0.375
Na has 4 or 6 P at 2.85–3.35 Å; Li has 3 or 4 P at 2.49–2.59 Å; In has 4 P at 2.58–2.60 Å; Cu has 3 P at 2.33–2.37 Å.

The lowest states of the two searches for Na2LiInCu3P3, in the potential:
group  atoms  Å³/atom  meV/atom
Amm2      10    18.21       0.0
P1        30    18.11       4.8
P1        30    17.79       7.3
P1        30    17.57       7.7
P1        30    18.03       7.8
P1        30    17.59       9.1
P21       20    18.47      15.2
P1        20    18.54      18.0
P1        20    18.53      18.1
P1        40    18.34      23.9
P21       40    18.25      24.6
P1        40    18.15      24.7

The lowest of them:
Amm2; a 4.196, b 4.097, c 21.184, α 90.0, β 90.0, γ 90.0
Na 2a 0.000 0.000 0.985
Na 2b 0.500 0.500 0.897
Li 2a 0.000 0.000 0.600
In 2b 0.500 0.500 0.607
Cu 2b 0.500 0.000 0.804
Cu 2a 0.000 0.000 0.726
Cu 2a 0.000 0.500 0.793
P 2b 0.500 0.000 0.532
P 2a 0.000 0.500 0.676
P 2a 0.000 0.000 0.845
Na has 5 P at 2.85–3.13 Å; Li has 4 P at 2.55–2.61 Å; In has 4 P at 2.56–2.60 Å; Cu has 2 or 3 P at 2.27–2.52 Å; Cu–Cu contacts of 2.49 Å.

The lowest states of the two searches for LiInCu2, in the potential:
group    atoms  Å³/atom  meV/atom
Fm-3m        4    14.48       0.0
Fm-3m        4    14.48       0.0
P63/mmc      8    15.01       5.9
P63/mmc      8    15.01       5.9
R3m         16    14.46       6.6
Cm          16    14.55       6.7
Pm          16    14.40       9.0
Pm          16    14.40       9.0
Fdd2        24    15.27       9.5
P1          24    14.53       9.6
Pc          48    14.48       9.7
P3m1        24    14.47      10.1

The lowest of them:
Fm-3m; a 6.142, b 6.142, c 6.142, α 90.0, β 90.0, γ 90.0
Li 4b 0.500 0.000 0.000
In 4a 0.000 0.000 0.000
Cu 8c 0.250 0.250 0.750
Li has 14 neighbours at 2.66–3.07 Å; In has 14 neighbours at 2.66–3.07 Å; Cu has 14 neighbours at 2.66–3.07 Å.

The lowest states of the two searches for NaInCu, in the potential:
group  atoms  Å³/atom  meV/atom
Fddd      12    19.53       0.0
Fmmm       6    19.63       5.5
Fmmm       6    19.63       5.5
P-1       18    20.43      21.4
P21/m     18    20.29      22.8
P-1       18    20.41      25.3
P1        24    19.60      26.5
Cmce      12    19.89      29.4
P1        24    20.11      34.4
P1        24    19.69      35.7
P21/m     12    21.03      37.2
P-1       12    20.94      38.3

The lowest of them:
Fddd (origin choice 1); a 5.186, b 9.033, c 20.010, α 90.0, β 90.0, γ 90.0
Na 16f 0.750 0.417 0.750
In 16g 0.250 0.250 0.833
Cu 16g 0.000 0.000 0.874
Na has 7 neighbours at 2.90–3.02 Å; In has 15 neighbours at 2.73–3.66 Å; Cu has 10 neighbours at 2.60–2.93 Å.
